# Thermal expansion and heat capacity: Os5Pd3, polymorph S5

Os5Pd3 is treated as an alloy, with no charges.

Thermal expansion and heat capacity of polymorph S5, from harmonic phonons in the learned potential
| At 300 K | Value | Error bar | The bar covers |
| --- | --- | --- | --- |
| Volume expansion, first order (10⁻⁶/K) | 19.9 | ±1.0 | supercell, mesh and strain; the two theories |
| Volume expansion, quasi-harmonic over volume (10⁻⁶/K) | 20.9 | ±1.0 | the two theories; the fit's range |
| Grüneisen parameter, αBV/Cv | 2.15 | ±0.11 | supercell, mesh and strain; the two theories |
| Cp (J/(K mol of atoms)) | 23.97 | ±0.03 | supercell, mesh and strain; the expansion's bar |
| Vibrational entropy (J/(K mol of atoms)) | 32.94 | ±0.01 | supercell, mesh and strain |
| Static bulk modulus (GPa) | 297.8 | ±0.2 | supercell, mesh and strain |
| Bulk modulus, quasi-harmonic over volume (GPa) | 284.7 | ±1.0 | the fit's range |
| Cp (J/(g K)) | 0.151 | ±0.001 | supercell, mesh and strain; the expansion's bar |
| Debye temperature of the hot limit, from the mean square frequency (K) | 310 | not calculated | nothing |

Linear expansion of S5 at 300 K, to first order (10⁻⁶/K)
| Run | Along a | Along b | Along c | Least principal value | Middle | Greatest |
| --- | --- | --- | --- | --- | --- | --- |
| Main | 5.8 | 5.8 | 8.4 | 5.8 | 5.8 | 8.4 |
| Repeated with other settings | 5.8 | 5.8 | 8.4 | 5.8 | 5.8 | 8.4 |

Against temperature
| T (K) | Volume expansion, first order (10⁻⁶/K) | Volume expansion, quasi-harmonic over volume (10⁻⁶/K) | Cp, first order (J/(g K)) | Bulk modulus, quasi-harmonic over volume (GPa) |
| --- | --- | --- | --- | --- |
| 100 | 13.6 | 13.9 | 0.102 | 293.1 |
| 200 | 18.7 | 19.3 | 0.141 | 289.0 |
| 300 | 19.9 | 20.9 | 0.151 | 284.7 |
| 400 | 20.4 | 21.8 | 0.155 | 280.3 |
| 600 | 20.7 | 22.9 | 0.159 | 271.4 |
| 900 | 20.9 | 24.5 | 0.162 | 257.7 |

Sources of the error bar on the first-order volume expansion of S5, added in quadrature
| Source | Arithmetic | Change (10⁻⁶/K) |
| --- | --- | --- |
| supercell, mesh and strain | 19.92 − 19.94 | −0.02 |
| the two theories | 20.94 − 19.94 | 1.00 |

Limits and warnings
No bar covers anharmonicity beyond the quasi-harmonic level or the functional's error.
Values above room temperature assume that the phase survives. The electrons' heat capacity is left out.

Wall time and hardware
The relaxation and the phonons at rest, under strain and at each volume, with their tests, in the learned potential, for S5 (16 atoms in the cell): 223 s on one H100 and 20 CPU cores, both shared with up to five other calculations.
